# A search for the whole electrode reaction for F1-1: ErCrInO5

Its self-consistent runs, the preliminary ones and those for corrections included. Energies and band edges depend on the cutoff and k-points, and different programs and functionals share no zero
| Program | Functional | Cutoff (eV) | Cell | Å³/atom | k-points | Energy (eV) | Pressure (GPa) | Largest force (eV/Å) |
| --- | --- | --- | --- | --- | --- | --- | --- | --- |
| VASP | r2scan+rvv10 (spin) | 500 | In16O24 | 13.093 | 4 | −570.43758 |  | 0.0326 |
| VASP | r2scan+rvv10 | 600 | In16O24 | 13.003 | 3 | −570.41631 | 0.024 | 0.0049 |
| VASP | r2scan+rvv10 | 600 | In16O24 | 13.003 | 8 | −570.43170 | 0.063 | 0.0039 |
| VASP | r2scan+rvv10 (spin, 4f in the core) | 500 | Er4Cr4O14 | 10.972 | 4 | −348.69505 |  | 0.2325 |
| VASP | r2scan+rvv10 (spin, 4f in the core) | 600 | Er4Cr4O14 | 10.832 | 4 | −348.82503 | 0.061 | 0.0129 |
| VASP | r2scan+rvv10 (4f in the core) | 500 | Er4Cr4O14 | 10.832 | 8 | −343.47615 |  | 0.4361 |
| VASP | r2scan+rvv10 (spin, 4f in the core) | 500 | Er4Cr4O14 | 10.832 | 8 | −348.72397 |  | 0.0287 |
| VASP | r2scan+rvv10 (spin, 4f in the core) | 500 | Er4Cr4O14 | 10.832 | 13 | −348.20006 |  | 0.1781 |
| VASP | r2scan+rvv10 (spin, 4f in the core) | 500 | Er4Cr4O14 | 12.361 | 8 | −346.14394 |  | 0.2196 |
| VASP | r2scan+rvv10 (spin, 4f in the core) | 500 | Er4Cr4O14 | 12.361 | 13 | −345.67399 |  | 0.4276 |
| VASP | r2scan+rvv10 (spin, 4f in the core) | 600 | Er4Cr4O14 | 10.832 | 16 | −348.80153 | 0.138 | 0.0187 |
| VASP | r2scan+rvv10 (spin) | 500 | Li26In6 | 18.285 | 3 | −246.64156 |  | 0.0926 |
| VASP | r2scan+rvv10 | 600 | Li26In6 | 18.186 | 3 | −246.94818 | 0.023 | 0.0075 |
| VASP | r2scan+rvv10 | 600 | Li26In6 | 18.186 | 10 | −246.63064 | −0.139 | 0.0347 |
| VASP | r2scan+rvv10 (spin) | 500 | Li2O1 | 7.961 | 16 | −19.90133 |  | 0.0000 |
| VASP | r2scan+rvv10 | 600 | Li2O1 | 7.968 | 10 | −19.90801 | 0.002 | 0.0000 |
| VASP | r2scan+rvv10 | 600 | Li2O1 | 7.968 | 35 | −19.90823 | 0.003 | 0.0000 |
| VASP | r2scan+rvv10 (spin, 4f in the core) | 500 | Li4Er4O8 | 12.066 | 12 | −249.40823 |  | 0.0927 |
| VASP | r2scan+rvv10 (4f in the core) | 600 | Li4Er4O8 | 11.869 | 8 | −249.43094 | 0.143 | 0.0050 |
| VASP | r2scan+rvv10 (4f in the core) | 600 | Li4Er4O8 | 11.869 | 30 | −249.43210 | 0.126 | 0.0048 |
| VASP | r2scan+rvv10 (spin) | 500 | Cr1 | 11.287 | 29 | −16.23287 |  | 0.0000 |
| VASP | r2scan+rvv10 | 600 | Cr1 | 11.220 | 72 | −16.24287 | 0.276 | 0.0000 |
| VASP | r2scan+rvv10 (spin) | 500 | Cr1 | 11.220 | 145 | −16.23007 |  | 0.0000 |
| VASP | r2scan+rvv10 | 500 | Cr1 | 11.220 | 145 | −16.23007 |  | 0.0000 |
| VASP | r2scan+rvv10 (spin) | 500 | Cr2 | 11.220 | 85 | −32.76103 |  | 0.0000 |
| VASP | r2scan+rvv10 (spin) | 500 | Cr2 | 11.220 | 333 | −32.45918 |  | 0.0000 |
| VASP | r2scan+rvv10 (spin) | 500 | Cr4 | 11.220 | 45 | −64.91827 |  | 0.0000 |
| VASP | r2scan+rvv10 (spin) | 500 | Cr4 | 11.220 | 115 | −64.92089 |  | 0.0012 |
| VASP | r2scan+rvv10 (spin) | 500 | Cr1 | 12.804 | 120 | −16.06865 |  | 0.0000 |
| VASP | r2scan+rvv10 (spin) | 500 | Cr2 | 12.804 | 70 | −32.92302 |  | 0.0000 |
| VASP | r2scan+rvv10 (spin) | 500 | Cr1 | 12.804 | 125 | −16.07335 |  | 0.0000 |
| VASP | r2scan+rvv10 (spin) | 600 | Cr2 | 12.816 | 44 | −32.94924 | −0.128 | 0.0000 |
| VASP | r2scan+rvv10 (spin) | 600 | Cr2 | 12.816 | 168 | −32.94985 | −0.246 | 0.0000 |
| VASP | r2scan+rvv10 (spin) | 500 | Cr1 | 12.816 | 120 | −16.06648 |  | 0.0000 |
| VASP | r2scan+rvv10 (spin) | 500 | Cr2 | 12.816 | 70 | −32.92280 |  | 0.0000 |
| VASP | r2scan+rvv10 (spin) | 500 | Cr1 | 12.816 | 125 | −16.07104 |  | 0.0000 |
| VASP | r2scan+rvv10 (spin) | 500 | Cr2 | 12.816 | 333 | −32.14677 |  | 0.0000 |
| VASP | r2scan+rvv10 (spin) | 500 | Cr1 | 12.816 | 145 | −16.07359 |  | 0.0000 |
| VASP | r2scan+rvv10 (spin) | 500 | Li4In2 | 18.707 | 16 | −62.73301 |  | 0.0625 |
| VASP | r2scan+rvv10 | 600 | Li4In2 | 18.393 | 24 | −62.84043 | −0.026 | 0.0091 |
| VASP | r2scan+rvv10 | 600 | Li4In2 | 18.393 | 80 | −62.80805 | −0.064 | 0.0248 |
